# Phonons of F2-1 in DFT: KH2Pb2AuO4

Calculated with VASP (r²SCAN+rVV10) and phonopy.

## The displacements

| Run | Atom | Displacement (Å) | Energy above the undisplaced cell (meV) | Restoring force over displacement (eV/Å²) | Electronic steps |
| --- | --- | --- | --- | --- | --- |
| 1 | H 1 | −0.0106 0.0170 0.0001 | 4.99 | 23.657 | 16 |
| 2 | H 1 | −0.0104 −0.0074 −0.0154 | 1.21 | 6.270 | 16 |
| 3 | H 1 | −0.0101 −0.0090 0.0147 | 2.08 | 9.686 | 15 |
| 4 | H 4 | −0.0106 0.0170 0.0001 | 3.00 | 14.411 | 16 |
| 5 | H 4 | −0.0104 −0.0074 −0.0154 | 5.64 | 28.944 | 15 |
| 6 | H 4 | −0.0101 −0.0090 0.0147 | 1.56 | 7.894 | 15 |
| 7 | H 7 | −0.0106 0.0170 0.0001 | 1.14 | 5.616 | 15 |
| 8 | H 7 | −0.0104 −0.0074 −0.0154 | 4.02 | 19.042 | 16 |
| 9 | H 7 | −0.0101 −0.0090 0.0147 | 2.91 | 14.308 | 15 |
| 10 | H 10 | −0.0106 0.0170 0.0001 | 2.32 | 11.965 | 15 |
| 11 | H 10 | −0.0104 −0.0074 −0.0154 | 6.07 | 29.466 | 16 |
| 12 | H 10 | −0.0101 −0.0090 0.0147 | 1.27 | 6.186 | 16 |
| 13 | O 13 | −0.0106 0.0170 0.0001 | 1.70 | 8.447 | 16 |
| 14 | O 13 | −0.0104 −0.0074 −0.0154 | 1.67 | 8.382 | 16 |
| 15 | O 13 | −0.0101 −0.0090 0.0147 | 0.96 | 4.925 | 15 |
| 16 | O 16 | −0.0106 0.0170 0.0001 | 2.33 | 11.384 | 16 |
| 17 | O 16 | −0.0104 −0.0074 −0.0154 | 1.20 | 6.065 | 16 |
| 18 | O 16 | −0.0101 −0.0090 0.0147 | 2.27 | 11.673 | 16 |
| 19 | O 19 | −0.0106 0.0170 0.0001 | 1.34 | 6.632 | 16 |
| 20 | O 19 | −0.0104 −0.0074 −0.0154 | 1.31 | 6.375 | 15 |
| 21 | O 19 | −0.0101 −0.0090 0.0147 | 1.66 | 7.935 | 15 |
| 22 | O 22 | −0.0106 0.0170 0.0001 | 1.47 | 7.624 | 16 |
| 23 | O 22 | −0.0104 −0.0074 −0.0154 | 1.76 | 8.923 | 16 |
| 24 | O 22 | −0.0101 −0.0090 0.0147 | 2.56 | 12.735 | 16 |
| 25 | O 25 | −0.0106 0.0170 0.0001 | 3.57 | 18.262 | 16 |
| 26 | O 25 | −0.0104 −0.0074 −0.0154 | 6.18 | 29.902 | 15 |
| 27 | O 25 | −0.0101 −0.0090 0.0147 | 2.40 | 11.929 | 15 |
| 28 | O 28 | −0.0106 0.0170 0.0001 | 2.47 | 12.483 | 15 |
| 29 | O 28 | −0.0104 −0.0074 −0.0154 | 4.36 | 22.835 | 16 |
| 30 | O 28 | −0.0101 −0.0090 0.0147 | 4.72 | 23.949 | 15 |
| 31 | O 31 | −0.0106 0.0170 0.0001 | 3.38 | 16.225 | 16 |
| 32 | O 31 | −0.0104 −0.0074 −0.0154 | 7.32 | 37.410 | 15 |
| 33 | O 31 | −0.0101 −0.0090 0.0147 | 2.05 | 10.227 | 16 |
| 34 | O 34 | −0.0106 0.0170 0.0001 | 6.80 | 35.363 | 15 |
| 35 | O 34 | −0.0104 −0.0074 −0.0154 | 1.42 | 7.108 | 15 |
| 36 | O 34 | −0.0101 −0.0090 0.0147 | 3.55 | 18.417 | 16 |
| 37 | K 37 | −0.0106 0.0170 0.0001 | 0.56 | 2.326 | 15 |
| 38 | K 37 | −0.0104 −0.0074 −0.0154 | 0.40 | 2.329 | 16 |
| 39 | K 37 | −0.0101 −0.0090 0.0147 | 0.39 | 2.016 | 15 |
| 40 | K 40 | −0.0106 0.0170 0.0001 | 0.32 | 2.043 | 15 |
| 41 | K 40 | −0.0104 −0.0074 −0.0154 | 0.58 | 2.503 | 16 |
| 42 | K 40 | −0.0101 −0.0090 0.0147 | 0.44 | 2.147 | 16 |
| 43 | Au 43 | −0.0106 0.0170 0.0001 | 3.98 | 19.590 | 15 |
| 44 | Au 43 | −0.0104 −0.0074 −0.0154 | 1.10 | 5.654 | 15 |
| 45 | Au 43 | −0.0101 −0.0090 0.0147 | 3.28 | 16.742 | 15 |
| 46 | Au 46 | −0.0106 0.0170 0.0001 | 2.83 | 14.416 | 15 |
| 47 | Au 46 | −0.0104 −0.0074 −0.0154 | 1.12 | 5.742 | 16 |
| 48 | Au 46 | −0.0101 −0.0090 0.0147 | 4.35 | 21.550 | 15 |
| 49 | Pb 49 | −0.0106 0.0170 0.0001 | 1.90 | 9.442 | 16 |
| 50 | Pb 49 | −0.0104 −0.0074 −0.0154 | 1.78 | 9.943 | 16 |
| 51 | Pb 49 | −0.0101 −0.0090 0.0147 | 1.88 | 9.071 | 15 |
| 52 | Pb 52 | −0.0106 0.0170 0.0001 | 1.70 | 9.398 | 15 |
| 53 | Pb 52 | −0.0104 −0.0074 −0.0154 | 1.94 | 9.472 | 15 |
| 54 | Pb 52 | −0.0101 −0.0090 0.0147 | 2.08 | 9.945 | 16 |
| 55 | Pb 55 | −0.0106 0.0170 0.0001 | 1.68 | 8.921 | 16 |
| 56 | Pb 55 | −0.0104 −0.0074 −0.0154 | 1.85 | 8.382 | 16 |
| 57 | Pb 55 | −0.0101 −0.0090 0.0147 | 2.04 | 10.746 | 15 |
| 58 | Pb 58 | −0.0106 0.0170 0.0001 | 1.99 | 9.055 | 15 |
| 59 | Pb 58 | −0.0104 −0.0074 −0.0154 | 1.55 | 7.941 | 16 |
| 60 | Pb 58 | −0.0101 −0.0090 0.0147 | 2.17 | 11.403 | 16 |
| 61 | H 1 | 0.0106 −0.0170 −0.0001 | 4.88 | 25.678 | 15 |
| 62 | H 1 | 0.0104 0.0074 0.0154 | 1.20 | 5.775 | 16 |
| 63 | H 1 | 0.0101 0.0090 −0.0147 | 1.72 | 9.330 | 15 |
| 64 | H 4 | 0.0106 −0.0170 −0.0001 | 2.79 | 14.477 | 16 |
| 65 | H 4 | 0.0104 0.0074 0.0154 | 5.42 | 26.386 | 16 |
| 66 | H 4 | 0.0101 0.0090 −0.0147 | 1.51 | 7.407 | 15 |
| 67 | H 7 | 0.0106 −0.0170 −0.0001 | 1.01 | 5.159 | 16 |
| 68 | H 7 | 0.0104 0.0074 0.0154 | 3.81 | 20.107 | 16 |
| 69 | H 7 | 0.0101 0.0090 −0.0147 | 2.85 | 14.470 | 15 |
| 70 | H 10 | 0.0106 −0.0170 −0.0001 | 2.52 | 12.194 | 15 |
| 71 | H 10 | 0.0104 0.0074 0.0154 | 6.45 | 33.129 | 16 |
| 72 | H 10 | 0.0101 0.0090 −0.0147 | 1.31 | 6.695 | 16 |
| 73 | O 13 | 0.0106 −0.0170 −0.0001 | 1.61 | 8.058 | 15 |
| 74 | O 13 | 0.0104 0.0074 0.0154 | 1.60 | 7.968 | 15 |
| 75 | O 13 | 0.0101 0.0090 −0.0147 | 1.00 | 4.909 | 16 |
| 76 | O 16 | 0.0106 −0.0170 −0.0001 | 2.11 | 10.832 | 16 |
| 77 | O 16 | 0.0104 0.0074 0.0154 | 1.28 | 6.302 | 15 |
| 78 | O 16 | 0.0101 0.0090 −0.0147 | 2.44 | 11.876 | 16 |
| 79 | O 19 | 0.0106 −0.0170 −0.0001 | 1.35 | 6.832 | 15 |
| 80 | O 19 | 0.0104 0.0074 0.0154 | 1.29 | 6.641 | 16 |
| 81 | O 19 | 0.0101 0.0090 −0.0147 | 1.50 | 7.874 | 15 |
| 82 | O 22 | 0.0106 −0.0170 −0.0001 | 1.64 | 7.858 | 16 |
| 83 | O 22 | 0.0104 0.0074 0.0154 | 1.75 | 8.594 | 16 |
| 84 | O 22 | 0.0101 0.0090 −0.0147 | 2.41 | 12.112 | 15 |
| 85 | O 25 | 0.0106 −0.0170 −0.0001 | 3.78 | 18.461 | 16 |
| 86 | O 25 | 0.0104 0.0074 0.0154 | 6.27 | 32.339 | 15 |
| 87 | O 25 | 0.0101 0.0090 −0.0147 | 2.43 | 12.229 | 15 |
| 88 | O 28 | 0.0106 −0.0170 −0.0001 | 2.58 | 12.774 | 15 |
| 89 | O 28 | 0.0104 0.0074 0.0154 | 4.60 | 21.944 | 16 |
| 90 | O 28 | 0.0101 0.0090 −0.0147 | 5.01 | 24.713 | 16 |
| 91 | O 31 | 0.0106 −0.0170 −0.0001 | 3.03 | 15.761 | 15 |
| 92 | O 31 | 0.0104 0.0074 0.0154 | 6.95 | 33.970 | 15 |
| 93 | O 31 | 0.0101 0.0090 −0.0147 | 1.98 | 9.889 | 16 |
| 94 | O 34 | 0.0106 −0.0170 −0.0001 | 7.10 | 34.097 | 16 |
| 95 | O 34 | 0.0104 0.0074 0.0154 | 1.52 | 7.579 | 15 |
| 96 | O 34 | 0.0101 0.0090 −0.0147 | 3.79 | 18.288 | 15 |
| 97 | K 37 | 0.0106 −0.0170 −0.0001 | 0.36 | 2.311 | 15 |
| 98 | K 37 | 0.0104 0.0074 0.0154 | 0.54 | 2.361 | 15 |
| 99 | K 37 | 0.0101 0.0090 −0.0147 | 0.41 | 2.005 | 16 |
| 100 | K 40 | 0.0106 −0.0170 −0.0001 | 0.50 | 2.072 | 16 |
| 101 | K 40 | 0.0104 0.0074 0.0154 | 0.40 | 2.477 | 15 |
| 102 | K 40 | 0.0101 0.0090 −0.0147 | 0.42 | 2.179 | 16 |
| 103 | Au 43 | 0.0106 −0.0170 −0.0001 | 3.85 | 19.586 | 16 |
| 104 | Au 43 | 0.0104 0.0074 0.0154 | 1.16 | 5.619 | 16 |
| 105 | Au 43 | 0.0101 0.0090 −0.0147 | 3.42 | 16.725 | 16 |
| 106 | Au 46 | 0.0106 −0.0170 −0.0001 | 2.92 | 14.340 | 16 |
| 107 | Au 46 | 0.0104 0.0074 0.0154 | 1.16 | 5.615 | 15 |
| 108 | Au 46 | 0.0101 0.0090 −0.0147 | 4.22 | 21.380 | 16 |
| 109 | Pb 49 | 0.0106 −0.0170 −0.0001 | 1.77 | 8.940 | 15 |
| 110 | Pb 49 | 0.0104 0.0074 0.0154 | 2.08 | 9.356 | 15 |
| 111 | Pb 49 | 0.0101 0.0090 −0.0147 | 1.84 | 9.584 | 15 |
| 112 | Pb 52 | 0.0106 −0.0170 −0.0001 | 2.02 | 9.210 | 15 |
| 113 | Pb 52 | 0.0104 0.0074 0.0154 | 1.74 | 8.952 | 16 |
| 114 | Pb 52 | 0.0101 0.0090 −0.0147 | 2.00 | 10.422 | 15 |
| 115 | Pb 55 | 0.0106 −0.0170 −0.0001 | 1.95 | 9.256 | 15 |
| 116 | Pb 55 | 0.0104 0.0074 0.0154 | 1.61 | 8.936 | 16 |
| 117 | Pb 55 | 0.0101 0.0090 −0.0147 | 2.13 | 10.095 | 16 |
| 118 | Pb 58 | 0.0106 −0.0170 −0.0001 | 1.72 | 9.430 | 15 |
| 119 | Pb 58 | 0.0104 0.0074 0.0154 | 1.74 | 8.532 | 15 |
| 120 | Pb 58 | 0.0101 0.0090 −0.0147 | 2.31 | 11.004 | 16 |

## The run that the report quotes

```
DAV:   9    -0.125833469153E+04    0.35108E-03   -0.50833E-04  9112   0.162E-01    0.152E-01
DAV:  10    -0.125833440809E+04    0.28344E-03   -0.58476E-04  8760   0.145E-01    0.742E-02
DAV:  11    -0.125833439372E+04    0.14373E-04   -0.10087E-04  7560   0.400E-02    0.629E-02
DAV:  12    -0.125833435886E+04    0.34859E-04   -0.28943E-05  6192   0.354E-02    0.491E-02
DAV:  13    -0.125833433278E+04    0.26079E-04   -0.78327E-05  7328   0.568E-02    0.247E-02
DAV:  14    -0.125833432908E+04    0.37031E-05   -0.19462E-05  6872   0.268E-02    0.131E-02
DAV:  15    -0.125833432759E+04    0.14885E-05   -0.64422E-06  4392   0.154E-02
   1 F= -.12583343E+04 E0= -.12583343E+04  d E =-.126822E-12
```

```
  FREE ENERGIE OF THE ION-ELECTRON SYSTEM (eV)
  ---------------------------------------------------
  free  energy   TOTEN  =     -1258.33432759 eV

  energy  without entropy=    -1258.33432759  energy(sigma->0) =    -1258.33432759
 POSITION                                       TOTAL-FORCE (eV/Angst)
 -----------------------------------------------------------------------------------
     -9.05378     -2.26266     -0.00233         0.011056     -0.004907     -0.006545
     -3.91428     -2.26382     -0.00444         0.011510     -0.005779     -0.006650
     -3.91305      5.98960      0.05925        -0.590205      0.192884      0.056638
     -7.90436      0.09377      5.85655        -0.002242     -0.004294     -0.009223
     -7.90763     -3.54633     -1.72144         0.001667     -0.005484     -0.001975
     -7.90640      4.70709     -1.65774         0.001794     -0.005016     -0.001144
    -11.62349     -1.85899     -0.02099         0.014632      0.019062      0.006340
     -6.48399     -1.86015     -0.02310         0.008388      0.003077      0.004812
     -6.48275      6.39327      0.04060         0.012195      0.013684      0.006227
     -5.33627     -0.57747      1.69455        -0.000028      0.004226      0.001016
    -10.47780      4.03701     -5.81763         0.000645      0.002175     -0.002765
    -10.47577     -0.57631      1.69666        -0.000832      0.005122      0.001940
     -5.00601     -0.74999     -3.95749        -0.002137     -0.000491      0.000788
    -10.14223      2.89127      3.62260        -0.001240     -0.000607     -0.000716
    -10.14550     -0.74883     -3.95538         0.003220     -0.002898      0.000256
     -7.58664     -5.98862      2.00455        -0.001787     -0.003462      0.000763
     -7.58540      2.26480      2.06825         0.002467     -0.005888     -0.003810
     -7.58867     -1.37530     -5.50974         0.001559      0.002690     -0.014037
     -7.57342     -3.37423      3.93131         0.001847      0.004469      0.001546
     -7.57219      4.87919      3.99500         0.004515      0.003763     -0.001537
     -7.57546      1.23909     -3.58299         0.003750     -0.002021     -0.005028
     -5.01737      1.86574     -2.03087        -0.000828      0.003142     -0.002257
     -5.01534     -2.74757      5.48342        -0.001487      0.007190     -0.003779
    -10.15687      1.86691     -2.02876        -0.000767      0.002522     -0.000453
     -7.84439     -0.48592      5.06925         0.002464      0.015114      0.018174
     -7.84765     -4.12602     -2.50874         0.000549      0.007721      0.003910
     -7.84642      4.12740     -2.44504         0.000742      0.005244      0.004983
     -5.55127     -1.56512      0.06811        -0.010437     -0.002518     -0.002941
     -5.55004      6.68830      0.13180        -0.053159      0.003521     -0.004692
    -10.69077     -1.56396      0.07022        -0.021413     -0.016927     -0.004225
     -5.27672      0.00200      2.48201         0.003724     -0.004984     -0.002889
     -5.27998     -3.63810     -5.09597         0.002095     -0.001606     -0.000265
    -10.41621      0.00317      2.48412         0.005330     -0.007231     -0.003001
    -13.27151     -2.54047     -0.09293         0.674103     -0.400281      0.045752
     -8.12145     -2.55861     -0.09518        -0.012630      0.006456      0.004305
     -8.12021      5.69481     -0.03148        -0.016617      0.003913      0.004792
     -7.86375     -0.79332      2.36591         0.000648     -0.004734     -0.003651
     -2.72426     -0.79448      2.36380         0.001764     -0.007060     -0.004099
     -7.86579      3.82000     -5.14838        -0.001258     -0.005091     -0.007099
    -10.43493     -3.32971     -2.39004         0.002092      0.005263      0.002579
     -5.29544     -3.33087     -2.39215         0.001275      0.005191      0.003604
    -10.43166      0.31039      5.18794         0.000890      0.008397      0.006230
     -7.89440     -4.24701      0.98991        -0.001106     -0.005609      0.001017
     -7.89316      4.00641      1.05361        -0.001490     -0.004364     -0.000367
     -7.89643      0.36631     -6.52438        -0.038727      0.172161     -0.096553
     -5.32264     -4.48948      6.49797        -0.003146     -0.004034      0.002991
    -10.46417      0.12500     -1.01421        -0.000836      0.004479     -0.003801
     -5.32467      0.12384     -1.01632        -0.000315      0.003091     -0.002261
     -7.88299     -2.53276      6.00879        -0.001460     -0.009068     -0.005075
     -7.88625     -6.17286     -1.56920        -0.004340     -0.007650     -0.005214
     -7.88502      2.08056     -1.50550        -0.003742     -0.003237     -0.003655
     -2.79228     -0.97304     -3.33086         0.000859      0.009766      0.001898
     -7.92851      2.66822      4.24924        -0.001205      0.010744      0.005531
     -7.93178     -0.97188     -3.32875        -0.002341      0.014509      0.007200
    -10.45395      2.05013      1.54514        -0.001374      0.007702      0.005910
     -5.31445      2.04897      1.54303        -0.006420      0.008403      0.005985
     -5.31772     -1.59113     -6.03495         0.006311      0.003205      0.003574
     -5.36010     -3.15231      3.30265         0.001914     -0.012588      0.001688
    -10.50163      1.46217     -4.20953        -0.001320     -0.009721     -0.001311
     -5.36213      1.46101     -4.21164         0.000887     -0.011336      0.000566
 -----------------------------------------------------------------------------------
    total drift:                               -0.010254     -0.005137     -0.000499
```

## Frequencies at the wave vectors that the supercell holds, in THz

(−0.333, −0.333, 0.333): 0.78 0.94 1.13 1.23 1.31 1.42 1.55 1.64 1.76 1.96 2.03 2.12 2.31 2.39 2.56 2.68 2.86 2.96 3.13 3.24 3.31 3.40 4.43 4.51 4.69 4.98 5.84 6.96 7.03 7.51 7.56 8.07 8.52 8.62 8.98 9.21 10.13 10.39 10.91 11.01 11.77 12.42 12.88 13.04 15.31 15.53 15.94 16.14 24.18 24.36 27.86 28.30 29.15 29.22 31.86 31.92 100.00 101.08 102.95 103.13
